# A search for the full decomposition for S12: Sr4Cu8Si5Se3O24

Its self-consistent runs, the preliminary ones and those for corrections included. Energies and band edges depend on the cutoff and k-points, and different programs and functionals share no zero
| Program | Functional | Cutoff (eV) | Cell | Å³/atom | k-points | Energy (eV) | Pressure (GPa) | Largest force (eV/Å) |
| --- | --- | --- | --- | --- | --- | --- | --- | --- |
| VASP | r2scan+rvv10 (spin) | 500 | Cu2O2 | 10.677 | 42 | −35.73753 |  | 0.0055 |
| VASP | r2scan+rvv10 (spin) | 600 | Cu2O2 | 10.638 | 57 | −35.72753 | −0.049 | 0.0028 |
| VASP | r2scan+rvv10 | 500 | Cu2O2 | 10.638 | 86 | −35.61277 |  | 0.0047 |
| VASP | r2scan+rvv10 (spin) | 500 | Cu2O2 | 10.638 | 86 | −35.73979 |  | 0.0046 |
| VASP | r2scan+rvv10 (spin) | 500 | Cu2O2 | 10.638 | 86 | −35.78829 |  | 0.0045 |
| VASP | r2scan+rvv10 (spin) | 500 | Cu4O4 | 10.638 | 48 | −71.57899 |  | 0.0021 |
| VASP | r2scan+rvv10 (spin) | 500 | Cu4O4 | 10.638 | 48 | −71.57279 |  | 0.0023 |
| VASP | r2scan+rvv10 (spin) | 500 | Cu4O4 | 10.638 | 50 | −71.60525 |  | 0.1669 |
| VASP | r2scan+rvv10 (spin) | 500 | Cu2O2 | 10.638 | 95 | −35.73916 |  | 0.0037 |
| VASP | r2scan+rvv10 (spin) | 500 | Cu8O8 | 10.638 | 24 | −143.19534 |  | 0.0030 |
| VASP | r2scan+rvv10 (spin) | 500 | Cu4O4 | 10.638 | 44 | −71.63954 |  | 0.0031 |
| VASP | r2scan+rvv10 (spin) | 500 | Cu2O2 | 10.638 | 88 | −35.73871 |  | 0.0046 |
| VASP | r2scan+rvv10 (spin) | 600 | Cu4O4 | 10.655 | 21 | −71.61344 | 0.154 | 0.0060 |
| VASP | r2scan+rvv10 | 600 | Cu2O2 | 10.624 | 57 | −35.60777 | −0.078 | 0.0116 |
| VASP | r2scan+rvv10 (spin) | 600 | Cu4O4 | 10.655 | 58 | −71.61342 | −0.013 | 0.0072 |
| VASP | r2scan+rvv10 | 600 | Cu2O2 | 10.624 | 728 | −35.60752 | −0.036 | 0.0120 |
| VASP | r2scan+rvv10 (spin) | 500 | Cu6Se4 | 17.336 | 8 | −121.78538 |  | 0.0428 |
| VASP | r2scan+rvv10 (spin) | 600 | Cu6Se4 | 17.065 | 12 | −121.77537 | 0.051 | 0.0055 |
| VASP | r2scan+rvv10 | 500 | Cu6Se4 | 17.065 | 26 | −121.79115 |  | 0.0293 |
| VASP | r2scan+rvv10 (spin) | 500 | Cu6Se4 | 17.065 | 26 | −121.79847 |  | 0.0218 |
| VASP | r2scan+rvv10 (spin) | 600 | Cu6Se4 | 17.065 | 42 | −121.77270 | −0.048 | 0.0100 |
| VASP | r2scan+rvv10 (spin) | 500 | Si3O6 | 12.652 | 13 | −88.07432 |  | 0.0494 |
| VASP | r2scan+rvv10 | 600 | Si3O6 | 12.206 | 7 | −88.09408 | −0.076 | 0.0245 |
| VASP | r2scan+rvv10 | 600 | Si3O6 | 12.206 | 27 | −88.09413 | −0.072 | 0.0242 |
| VASP | r2scan+rvv10 (spin) | 500 | Sr2Se2O6 | 15.346 | 14 | −123.10687 |  | 0.1273 |
| VASP | r2scan+rvv10 | 600 | Sr2Se2O6 | 15.009 | 11 | −123.12702 | −0.009 | 0.0089 |
| VASP | r2scan+rvv10 | 600 | Sr2Se2O6 | 15.009 | 48 | −123.12686 | −0.021 | 0.0090 |
| VASP | r2scan+rvv10 (spin) | 500 | Sr6Si6O18 | 14.964 | 6 | −372.47990 |  | 0.1461 |
| VASP | r2scan+rvv10 | 600 | Sr6Si6O18 | 14.727 | 6 | −372.52200 | −0.017 | 0.0050 |
| VASP | r2scan+rvv10 | 600 | Sr6Si6O18 | 14.727 | 20 | −372.52221 | −0.023 | 0.0053 |
| VASP | r2scan+rvv10 (spin) | 500 | Sr1Se1 | 30.951 | 8 | −38.47748 |  | 0.0000 |
| VASP | r2scan+rvv10 | 600 | Sr1Se1 | 30.488 | 8 | −38.48021 | −0.004 | 0.0000 |
| VASP | r2scan+rvv10 | 600 | Sr1Se1 | 30.488 | 20 | −38.48820 | −0.051 | 0.0000 |
| VASP | r2scan+rvv10 (spin) | 500 | Sr2Si8Cu18 | 13.484 | 5 | −305.63034 |  | 0.1940 |
| VASP | r2scan+rvv10 | 600 | Sr2Si8Cu18 | 13.292 | 6 | −305.50883 | −0.071 | 0.0124 |
| VASP | r2scan+rvv10 (spin) | 500 | Sr2Si8Cu18 | 13.292 | 12 | −305.78852 |  | 0.0353 |
| VASP | r2scan+rvv10 | 500 | Sr2Si8Cu18 | 13.292 | 12 | −305.78851 |  | 0.0339 |
| VASP | r2scan+rvv10 | 600 | Sr2Si8Cu18 | 13.292 | 18 | −305.61267 | 0.121 | 0.0232 |
| VASP | r2scan+rvv10 (spin) | 500 | Cu2Si6Sr4 | 22.579 | 8 | −158.15486 |  | 0.0629 |
| VASP | r2scan+rvv10 | 600 | Cu2Si6Sr4 | 22.351 | 11 | −158.21971 | −0.021 | 0.0095 |
| VASP | r2scan+rvv10 | 600 | Cu2Si6Sr4 | 22.351 | 40 | −158.21604 | 0.076 | 0.0402 |
| VASP | r2scan+rvv10 (spin) | 500 | Sr1Si2Cu2 | 17.230 | 12 | −60.02436 |  | 0.0799 |
| VASP | r2scan+rvv10 | 600 | Sr1Si2Cu2 | 17.084 | 12 | −60.01630 | 0.019 | 0.0023 |
| VASP | r2scan+rvv10 (spin) | 500 | Sr1Si2Cu2 | 17.084 | 34 | −60.00720 |  | 0.0157 |
| VASP | r2scan+rvv10 | 500 | Sr1Si2Cu2 | 17.084 | 34 | −60.00720 |  | 0.0155 |
| VASP | r2scan+rvv10 | 600 | Sr1Si2Cu2 | 17.084 | 60 | −59.98613 | −0.070 | 0.0319 |
